# A shear to the peak of the stress for F1-1: Lu9Nb2Tl

Its self-consistent runs, the preliminary ones and those for corrections included. Energies and band edges depend on the cutoff and k-points, and different programs and functionals share no zero
| Program | Functional | Cutoff (eV) | Cell | Å³/atom | k-points | Energy (eV) | Pressure (GPa) | Largest force (eV/Å) |
| --- | --- | --- | --- | --- | --- | --- | --- | --- |
| Our DFT code | r2scan+rvv10 | 500 | Lu36Nb8Tl4 | 26.026 | 21 | −612991.69340 | −0.004 | 0.0014 |
| Our DFT code | r2scan+rvv10 | 500 | Lu36Nb8Tl4 | 26.026 | 36 | −612991.70795 | −0.013 | 0.0358 |
| Our DFT code | r2scan+rvv10 | 500 | Lu36Nb8Tl4 | 26.026 | 48 | −612991.69620 | −0.013 | 0.0006 |
| Our DFT code | r2scan+rvv10 | 500 | Lu36Nb8Tl4 | 26.286 | 48 | −612991.65461 | −0.544 | 0.0004 |
| Our DFT code | r2scan+rvv10 | 500 | Lu36Nb8Tl4 | 26.286 | 48 | −612991.65125 | −0.544 | 0.0005 |
| Our DFT code | r2scan+rvv10 | 500 | Lu36Nb8Tl4 | 26.286 | 48 | −612991.66985 | −0.517 | 0.0004 |
| Our DFT code | r2scan+rvv10 | 500 | Lu36Nb8Tl4 | 26.022 | 48 | −612991.69722 | 0.002 | 0.0004 |
| Our DFT code | r2scan+rvv10 | 500 | Lu36Nb8Tl4 | 26.009 | 48 | −612991.43607 | 0.116 | 0.0007 |
| Our DFT code | r2scan+rvv10 | 500 | Lu36Nb8Tl4 | 26.061 | 48 | −612991.44128 | −0.003 | 0.0018 |
| Our DFT code | r2scan+rvv10 | 500 | Lu36Nb8Tl4 | 26.113 | 48 | −612990.41596 | 0.051 | 0.0007 |
| Our DFT code | r2scan+rvv10 | 500 | Lu36Nb8Tl4 | 26.145 | 48 | −612990.41060 | 0.014 | 0.0003 |
| Our DFT code | r2scan+rvv10 | 500 | Lu36Nb8Tl4 | 26.151 | 48 | −612990.41266 | −0.004 | 0.0016 |
| Our DFT code | r2scan+rvv10 | 500 | Lu36Nb8Tl4 | 26.239 | 78 | −612988.62396 | 0.103 | 0.0022 |
| Our DFT code | r2scan+rvv10 | 500 | Lu36Nb8Tl4 | 26.306 | 78 | −612988.60901 | −0.016 | 0.0014 |
| Our DFT code | r2scan+rvv10 | 500 | Lu36Nb8Tl4 | 26.453 | 48 | −612988.94733 | −0.330 | 0.0011 |
| Our DFT code | r2scan+rvv10 | 500 | Lu36Nb8Tl4 | 26.266 | 48 | −612989.17790 | −0.028 | 0.0033 |
| Our DFT code | r2scan+rvv10 | 500 | Lu36Nb8Tl4 | 26.252 | 48 | −612989.17662 | 0.001 | 0.0070 |
| Our DFT code | r2scan+rvv10 | 500 | Lu36Nb8Tl4 | 26.230 | 78 | −612989.59935 | −0.024 | 0.0062 |
| Our DFT code | r2scan+rvv10 | 500 | Lu36Nb8Tl4 | 26.215 | 78 | −612989.60228 | −0.001 | 0.0069 |
| Our DFT code | r2scan+rvv10 | 500 | Lu36Nb8Tl4 | 26.381 | 48 | −612987.46783 | 0.025 | 0.0042 |
| Our DFT code | r2scan+rvv10 | 500 | Lu36Nb8Tl4 | 26.393 | 48 | −612987.46520 | −0.001 | 0.0025 |
| Our DFT code | r2scan+rvv10 | 500 | Lu36Nb8Tl4 | 26.350 | 78 | −612988.05430 | −0.014 | 0.0011 |
| Our DFT code | r2scan+rvv10 | 500 | Lu36Nb8Tl4 | 26.436 | 48 | −612986.84544 | 0.021 | 0.0019 |
